# Inelastic neutron scattering: TiMn2Se4O2, polymorph F1

The nominal charges in TiMn2Se4O2 are Ti +4, Mn +4, Se -2 and O -2.

Inelastic neutron scattering of polymorph F1: peaks of a powder's coherent one-phonon spectrum at 20 K, from the learned potential's phonons, averaged over Q from 2 to 10 1/Å
Polymorph F1's values are those of ordering F1-1 (P2_1, 18 atoms) alone. It stands for 100% of the weight at 300 K, which is its own and that of any other orderings that weren't calculated and are assigned to it. It is periodic, so disorder among the sites isn't included.
A peak is a bin, 1.29 meV wide, that stands over three combined standard errors above the dip between it and any higher one. The search starts after the first bin that lies wholly above 0.1 THz, and at most the ten highest are listed.
| Energy (meV) | THz | S (fm² per meV and atom) | Standard error of S over ten batches of directions |
| --- | --- | --- | --- |
| 7.1 | 1.72 | 0.2256 | ±0.0045 |
| 11.0 | 2.65 | 0.1765 | ±0.0022 |
| 21.3 | 5.15 | 0.0821 | ±0.0010 |
| 23.9 | 5.78 | 0.0942 | ±0.0008 |
| 30.4 | 7.34 | 0.0421 | ±0.0008 |
| 34.2 | 8.28 | 0.0750 | ±0.0013 |
| 40.7 | 9.84 | 0.0272 | ±0.0005 |
| 54.9 | 13.27 | 0.0191 | ±0.0004 |
| 58.8 | 14.21 | 0.0175 | ±0.0003 |
| 62.6 | 15.15 | 0.0110 | ±0.0003 |

Limits and warnings
The bars cover the sampling alone. Incoherent scattering, absorption, scattering by several phonons and the modes' widths are left out, as is which Q and E an instrument can reach.
No separate long-range electric term is added to the phonons, so the splitting of longitudinal from transverse optical modes is missing at Γ and rough near it.
The potential has no spins, and magnetic scattering is left out.

Wall time and hardware
The phonons, the pair distributions and the neutron spectra together, in the learned potential, for F1 (18 atoms in the cell): 20 s on one H100 and 20 CPU cores, both shared with up to five other calculations.
